# A search under pressure: K7Na7Tl7Ag7Hg8O18

DFT here is VASP in r²SCAN+rVV10.

Ag5Hg8 at 5 GPa, as DFT relaxed it:
I23; a 9.950, b 9.950, c 9.950, α 90.0, β 90.0, γ 90.0
Ag 8c 0.171 0.829 0.171
Ag 12d 0.000 0.000 0.356
Hg 24f 0.967 0.660 0.292
Hg 8c 0.385 0.385 0.615
Ag has 11 or 12 neighbours at 2.83–3.15 Å; Hg has 10 or 12 neighbours at 2.83–3.23 Å (uncounted ones from 3.24).

VASP's OSZICAR for Ag5Hg8 at 5 GPa, and the stress from its OUTCAR, to which the script adds a correction for the finite basis (the Pulay stress):
       N       E                     dE             d eps       ncg     rms          rms(c)
DAV:   1    -0.965732661995E+03   -0.96573E+03   -0.65658E+00  8456   0.159E+01    0.577E+00
DAV:   2    -0.965667042546E+03    0.65619E-01   -0.67347E-01 10512   0.456E+00    0.254E+00
DAV:   3    -0.965657324496E+03    0.97180E-02   -0.10851E-01 10112   0.136E+00    0.901E-01
DAV:   4    -0.965656271243E+03    0.10533E-02   -0.54660E-03  8336   0.583E-01    0.432E-01
DAV:   5    -0.965655959829E+03    0.31141E-03   -0.17510E-03  9520   0.249E-01    0.174E-01
DAV:   6    -0.965655821971E+03    0.13786E-03   -0.37790E-04  9696   0.853E-02    0.616E-02
DAV:   7    -0.965655844338E+03   -0.22367E-04   -0.17036E-05  4552   0.226E-02    0.425E-02
DAV:   8    -0.965655864564E+03   -0.20226E-04   -0.12681E-05  4000   0.189E-02    0.533E-03
DAV:   9    -0.965655871406E+03   -0.68413E-05   -0.56681E-06  3632   0.178E-02
   1 F= -.96565587E+03 E0= -.96564218E+03  d E =-.273829E-01
  in kB      46.14571    46.14571    46.14571     0.00000     0.00000     0.00000
  external pressure =       46.15 kB  Pullay stress =        0.00 kB

Ag5Hg3 at 5 GPa, as DFT relaxed it:
Cm; a 17.150, b 4.118, c 12.374, α 90.0, β 103.7, γ 90.0
Ag 2a 0.129 0.000 0.875
Ag 2a 0.251 0.000 0.749
Ag 2a 0.001 0.000 0.999
Ag 2a 0.374 0.000 0.956
Ag 2a 0.252 0.500 0.915
Ag 2a 0.129 0.000 0.542
Ag 2a 0.379 0.500 0.458
Ag 2a 0.001 0.000 0.665
Ag 2a 0.375 0.000 0.624
Ag 2a 0.254 0.500 0.583
Ag 2a 0.130 0.000 0.208
Ag 2a 0.251 0.000 0.082
Ag 2a 0.000 0.000 0.332
Ag 2a 0.375 0.000 0.290
Ag 2a 0.254 0.500 0.251
Hg 2a 0.003 0.500 0.834
Hg 2a 0.373 0.500 0.789
Hg 2a 0.130 0.500 0.707
Hg 2a 0.498 0.000 0.499
Hg 2a 0.257 0.000 0.418
Hg 2a 0.127 0.500 0.375
Hg 2a 0.002 0.500 0.164
Hg 2a 0.373 0.500 0.123
Hg 2a 0.131 0.500 0.043
Ag has 12 neighbours at 2.86–2.99 Å; Hg has 12 neighbours at 2.86–2.99 Å.

VASP's OSZICAR for Ag5Hg3 at 5 GPa, and the stress from its OUTCAR, to which the script adds a correction for the finite basis (the Pulay stress):
       N       E                     dE             d eps       ncg     rms          rms(c)
DAV:   1    -0.719181100905E+03   -0.71918E+03   -0.67256E+00 29024   0.153E+01    0.524E+00
DAV:   2    -0.719096792983E+03    0.84308E-01   -0.74747E-01 35272   0.572E+00    0.233E+00
DAV:   3    -0.719089508261E+03    0.72847E-02   -0.91392E-02 31016   0.182E+00    0.942E-01
DAV:   4    -0.719087707046E+03    0.18012E-02   -0.73616E-03 29672   0.806E-01    0.312E-01
DAV:   5    -0.719087563334E+03    0.14371E-03   -0.19916E-03 29744   0.397E-01    0.126E-01
DAV:   6    -0.719087625175E+03   -0.61841E-04   -0.43336E-04 35048   0.161E-01    0.719E-02
DAV:   7    -0.719087599666E+03    0.25510E-04   -0.70604E-05 25536   0.554E-02    0.473E-02
DAV:   8    -0.719087615619E+03   -0.15954E-04   -0.18598E-05 15440   0.221E-02    0.176E-02
DAV:   9    -0.719087631331E+03   -0.15712E-04   -0.63707E-06 12656   0.189E-02    0.298E-03
DAV:  10    -0.719087632240E+03   -0.90945E-06   -0.29954E-06 12552   0.140E-02
   1 F= -.71908763E+03 E0= -.71907150E+03  d E =-.322620E-01
  in kB      45.72614    41.07232    42.13719     0.00000     0.00000    -1.06347
  external pressure =       42.98 kB  Pullay stress =        0.00 kB

KTlO2 at 5 GPa, as DFT relaxed it:
R-3m; a 3.386, b 3.386, c 17.815, α 90.0, β 90.0, γ 120.0
K 3b 0.333 0.667 0.167
Tl 3a 0.000 0.000 0.000
O 6c 0.000 0.000 0.266
K has 6 O at 2.64 Å; Tl has 6 O at 2.29 Å.

VASP's OSZICAR for KTlO2 at 5 GPa, and the stress from its OUTCAR, to which the script adds a correction for the finite basis (the Pulay stress):
       N       E                     dE             d eps       ncg     rms          rms(c)
DAV:   1    -0.772254595453E+02   -0.77225E+02   -0.73830E-01  4592   0.130E+01    0.129E+00
DAV:   2    -0.772247094564E+02    0.75009E-03   -0.58730E-02  6032   0.318E+00    0.585E-01
DAV:   3    -0.772243879746E+02    0.32148E-03   -0.40757E-03  5536   0.122E+00    0.267E-01
DAV:   4    -0.772245228633E+02   -0.13489E-03   -0.65981E-04  6008   0.339E-01    0.125E-01
DAV:   5    -0.772245044064E+02    0.18457E-04   -0.84652E-05  5072   0.203E-01    0.307E-02
DAV:   6    -0.772245048325E+02   -0.42618E-06   -0.10446E-05  5968   0.457E-02
   1 F= -.77224505E+02 E0= -.77224505E+02  d E =-.225555E-64
  in kB      49.66073    49.66073    47.84595     0.00000    -0.00000     0.00000
  external pressure =       49.06 kB  Pullay stress =        0.00 kB

NaTlO2 at 5 GPa, as DFT relaxed it:
R-3m; a 3.317, b 3.317, c 15.835, α 90.0, β 90.0, γ 120.0
Na 3b 0.667 0.333 0.833
Tl 3a 0.000 0.000 0.000
O 6c 0.333 0.667 0.922
Na has 6 O at 2.37 Å; Tl has 6 O at 2.28 Å.

VASP's OSZICAR for NaTlO2 at 5 GPa, and the stress from its OUTCAR, to which the script adds a correction for the finite basis (the Pulay stress):
       N       E                     dE             d eps       ncg     rms          rms(c)
DAV:   1    -0.724770520996E+02   -0.72477E+02   -0.42660E-01 16304   0.982E+00    0.896E-01
DAV:   2    -0.724606520125E+02    0.16400E-01   -0.53947E-02 18564   0.341E+00    0.296E-01
DAV:   3    -0.724599861334E+02    0.66588E-03   -0.43161E-03 16806   0.122E+00    0.155E-01
DAV:   4    -0.724598362515E+02    0.14988E-03   -0.74097E-04 17352   0.547E-01    0.458E-02
DAV:   5    -0.724597599847E+02    0.76267E-04   -0.93194E-05 17302   0.151E-01    0.109E-02
DAV:   6    -0.724597381457E+02    0.21839E-04   -0.67430E-06 16882   0.399E-02    0.396E-03
DAV:   7    -0.724597367558E+02    0.13899E-05   -0.28357E-07  8598   0.880E-03    0.909E-04
DAV:   8    -0.724597357655E+02    0.99028E-06   -0.17844E-07  8598   0.517E-03
   1 F= -.72459736E+02 E0= -.72459736E+02  d E =-.518611E-19
  in kB      49.03357    49.03357    48.29487     0.00000    -0.00000     0.00000
  external pressure =       48.79 kB  Pullay stress =        0.00 kB

Na2HgO2 at 5 GPa, as DFT relaxed it:
I4/mmm; a 3.240, b 3.240, c 13.074, α 90.0, β 90.0, γ 90.0
Na 4e 0.000 0.000 0.678
Hg 2a 0.000 0.000 0.000
O 4e 0.000 0.000 0.850
Na has 5 O at 2.25–2.32 Å; Hg has 2 O at 1.96 Å.

VASP's OSZICAR for Na2HgO2 at 5 GPa, and the stress from its OUTCAR, to which the script adds a correction for the finite basis (the Pulay stress):
       N       E                     dE             d eps       ncg     rms          rms(c)
DAV:   1    -0.729566280339E+02   -0.72957E+02   -0.78545E-01  4488   0.116E+01    0.129E+00
DAV:   2    -0.729451150159E+02    0.11513E-01   -0.66591E-02  6704   0.297E+00    0.681E-01
DAV:   3    -0.729434079949E+02    0.17070E-02   -0.43544E-03  6376   0.932E-01    0.375E-01
DAV:   4    -0.729427216431E+02    0.68635E-03   -0.72436E-04  6024   0.327E-01    0.885E-02
DAV:   5    -0.729426311250E+02    0.90518E-04   -0.93629E-05  5804   0.134E-01    0.402E-02
DAV:   6    -0.729425655517E+02    0.65573E-04   -0.10801E-05  5544   0.439E-02    0.889E-03
DAV:   7    -0.729425866560E+02   -0.21104E-04   -0.11784E-06  3344   0.147E-02    0.378E-03
DAV:   8    -0.729425846228E+02    0.20332E-05   -0.26442E-07  2856   0.744E-03    0.951E-04
DAV:   9    -0.729425849526E+02   -0.32983E-06   -0.82383E-08  2852   0.352E-03
   1 F= -.72942585E+02 E0= -.72942585E+02  d E =-.349162-102
  in kB      50.32301    50.32301    49.47685     0.00000     0.00000    -0.00000
  external pressure =       50.04 kB  Pullay stress =        0.00 kB

K2Na3TlO4 at 5 GPa, as DFT relaxed it:
Pnnm; a 8.864, b 9.081, c 7.573, α 90.0, β 90.0, γ 90.0
K 4e 0.000 0.000 0.245
K 4g 0.760 0.751 0.500
Na 8h 0.015 0.656 0.252
Na 4g 0.740 0.917 0.000
Tl 4g 0.226 0.384 0.000
O 4g 0.542 0.282 0.500
O 8h 0.301 0.987 0.252
O 4g 0.947 0.219 0.500
K has 6 O at 2.61–3.07 Å; Na has 4 O at 2.13–2.44 Å; Tl has 4 O at 2.11–2.22 Å.

VASP's OSZICAR for K2Na3TlO4 at 5 GPa, and the stress from its OUTCAR, to which the script adds a correction for the finite basis (the Pulay stress):
       N       E                     dE             d eps       ncg     rms          rms(c)
DAV:   1    -0.461168561757E+03   -0.46117E+03   -0.63846E+00  3912   0.137E+01    0.367E+00
DAV:   2    -0.461110616012E+03    0.57946E-01   -0.61583E-01  5352   0.464E+00    0.139E+00
DAV:   3    -0.461104566910E+03    0.60491E-02   -0.56404E-02  5392   0.131E+00    0.742E-01
DAV:   4    -0.461102424009E+03    0.21429E-02   -0.88706E-03  5448   0.669E-01    0.321E-01
DAV:   5    -0.461101544014E+03    0.87999E-03   -0.17957E-03  5664   0.218E-01    0.169E-01
DAV:   6    -0.461101366854E+03    0.17716E-03   -0.22542E-04  4744   0.951E-02    0.618E-02
DAV:   7    -0.461101341865E+03    0.24989E-04   -0.99481E-05  3896   0.603E-02    0.183E-02
DAV:   8    -0.461101342857E+03   -0.99219E-06   -0.15981E-05  2464   0.257E-02
   1 F= -.46110134E+03 E0= -.46110134E+03  d E =-.166918E-15
  in kB      49.05909    49.17827    50.24677     0.00000     0.00000     0.00000
  external pressure =       49.49 kB  Pullay stress =        0.00 kB
